# Phonons of SiSe2 in DFT: Zr2Si3Se9O

Calculated with VASP (r²SCAN+rVV10) and phonopy.

## The displacements

| Run | Atom | Displacement (Å) | Energy above the undisplaced cell (meV) | Restoring force over displacement (eV/Å²) | Electronic steps |
| --- | --- | --- | --- | --- | --- |
| 1 | Si 1 | −0.0088 −0.0145 −0.0106 | 2.92 | 15.805 | 10 |
| 2 | Si 1 | −0.0088 0.0145 −0.0106 | 3.66 | 18.188 | 10 |
| 3 | Si 1 | 0.0047 0.0000 −0.0194 | 2.50 | 13.982 | 10 |
| 4 | Se 17 | −0.0088 −0.0145 −0.0106 | 1.51 | 10.598 | 10 |
| 5 | Se 17 | −0.0088 0.0145 −0.0106 | 1.76 | 9.726 | 10 |
| 6 | Se 17 | 0.0047 0.0000 −0.0194 | 0.86 | 3.619 | 10 |
| 7 | Se 33 | −0.0088 −0.0145 −0.0106 | 1.99 | 7.928 | 10 |
| 8 | Se 33 | −0.0088 0.0145 −0.0106 | 1.13 | 12.182 | 10 |
| 9 | Se 33 | 0.0047 0.0000 −0.0194 | 2.57 | 12.332 | 10 |
| 10 | Si 1 | 0.0088 0.0145 0.0106 | 3.43 | 15.935 | 10 |
| 11 | Si 1 | 0.0088 −0.0145 0.0106 | 3.60 | 18.090 | 10 |
| 12 | Si 1 | −0.0047 0.0000 0.0194 | 3.24 | 14.726 | 10 |
| 13 | Se 17 | 0.0088 0.0145 0.0106 | 2.68 | 10.344 | 10 |
| 14 | Se 17 | 0.0088 −0.0145 0.0106 | 2.12 | 9.672 | 10 |
| 15 | Se 17 | −0.0047 0.0000 0.0194 | 0.58 | 3.604 | 10 |
| 16 | Se 33 | 0.0088 0.0145 0.0106 | 1.18 | 7.920 | 10 |
| 17 | Se 33 | 0.0088 −0.0145 0.0106 | 3.69 | 11.910 | 10 |
| 18 | Se 33 | −0.0047 0.0000 0.0194 | 2.22 | 11.644 | 10 |

## The run that the report quotes

```
DAV:   4    -0.616051167041E+03    0.14394E-01   -0.14690E-01   368   0.739E-01    0.395E-01
DAV:   5    -0.616049569577E+03    0.15975E-02   -0.11955E-02   400   0.246E-01    0.847E-02
DAV:   6    -0.616049707311E+03   -0.13773E-03   -0.10037E-03   416   0.619E-02    0.626E-02
DAV:   7    -0.616049677481E+03    0.29829E-04   -0.50218E-05   416   0.156E-02    0.384E-02
DAV:   8    -0.616049675761E+03    0.17202E-05   -0.16919E-05   432   0.758E-03    0.187E-02
DAV:   9    -0.616049673673E+03    0.20880E-05   -0.68878E-06   368   0.490E-03    0.544E-03
DAV:  10    -0.616049674623E+03   -0.94962E-06   -0.12003E-06   232   0.228E-03
   1 F= -.61604967E+03 E0= -.61604967E+03  d E =-.266693E-20
```

```
  FREE ENERGIE OF THE ION-ELECTRON SYSTEM (eV)
  ---------------------------------------------------
  free  energy   TOTEN  =      -616.04967462 eV

  energy  without entropy=     -616.04967462  energy(sigma->0) =     -616.04967462
 POSITION                                       TOTAL-FORCE (eV/Angst)
 -----------------------------------------------------------------------------------
     -2.22444     -5.24656    -14.27315         0.038621     -0.005344     -0.310003
     -3.66743     -5.24656     -8.31030         0.003741     -0.005348     -0.006401
     -3.66743      3.01663     -8.31030         0.005465     -0.009064     -0.017020
     -2.21974      3.01663    -14.29259         0.008333     -0.010603     -0.015614
     -2.74127      7.14822    -18.71240        -0.006710     -0.005067      0.014824
     -4.18897      7.14822    -12.73011        -0.006688     -0.015270      0.010017
     -4.18897     -1.11497    -12.73011        -0.003775     -0.007410      0.010733
     -2.74127     -1.11497    -18.71240        -0.008121     -0.012282      0.014487
     -4.91281      5.24656     -9.73896        -0.005312      0.008537      0.018725
     -3.46512      5.24656    -15.72125        -0.004309      0.010767      0.014908
     -3.46512     -3.01663    -15.72125         0.011961     -0.003865      0.024641
     -4.91281     -3.01663     -9.73896        -0.007588      0.011839      0.015472
     -4.39128     -7.14822     -5.31915         0.000281      0.020305      0.007735
     -2.94358     -7.14822    -11.30145        -0.013936     -0.029671      0.004568
     -2.94358      1.11497    -11.30145         0.005056      0.007703     -0.013370
     -4.39128      1.11497     -5.31915         0.005614      0.010841     -0.013228
     -1.33317     -3.23269    -14.92718        -0.072323     -0.064601      0.030977
     -2.78086     -3.23269     -8.94489        -0.038292     -0.015105     -0.004277
     -2.78086      5.03050     -8.94489        -0.040030     -0.013783     -0.003293
     -1.33317      5.03050    -14.92718        -0.041540     -0.013756     -0.002167
     -3.62784      0.89890    -18.07781         0.041813     -0.014172      0.002417
     -5.07553      0.89890    -12.09552         0.039968     -0.014070      0.003108
     -0.06157      0.89890     -6.06203         0.044365     -0.006071      0.004124
      1.38613      0.89890    -12.04432         0.039354     -0.016737     -0.000290
     -5.79938      3.23269     -9.10437         0.039846      0.013925      0.002647
     -4.35169      3.23269    -15.08666         0.038971      0.014339      0.003340
     -4.35169     -5.03050    -15.08666         0.045299      0.012582      0.024700
     -5.79938     -5.03050     -9.10437         0.040803      0.013183      0.001984
     -3.50471     -0.89890     -5.95374        -0.040983      0.013913     -0.001831
     -2.05702     -0.89890    -11.93604        -0.040215      0.015098     -0.003302
     -7.07099     -0.89890    -17.96952        -0.037825      0.021868     -0.001087
     -8.51868     -0.89890    -11.98723        -0.038976      0.014789     -0.003197
     -6.19536      1.12551    -21.05242        -0.075081      0.103883      0.027764
     -7.64306      1.12551    -15.07013        -0.042000      0.058286     -0.012988
     -2.62909      1.12551     -9.03664        -0.045111      0.058404     -0.004181
     -1.18139      1.12551    -15.01894        -0.045292      0.058405     -0.003852
     -5.22731      5.25711    -12.00376         0.046226      0.061191      0.002228
     -3.77962      5.25711    -17.98605         0.044465      0.057056      0.005296
     -3.77962     -3.00608    -17.98605         0.043983      0.059407      0.001835
     -5.22731     -3.00608    -12.00376         0.044851      0.056483      0.005159
     -0.93719     -1.12551     -2.97913         0.044835     -0.059022      0.003491
      0.51050     -1.12551     -8.96142         0.044159     -0.057768      0.005094
     -4.50346     -1.12551    -14.99491         0.041172     -0.054679      0.005296
     -5.95116     -1.12551     -9.01262         0.045008     -0.059118      0.003494
     -1.90524     -5.25711    -12.02779        -0.015100     -0.035473      0.163216
     -3.35293     -5.25711     -6.04550        -0.045164     -0.058036     -0.008677
     -3.35293      3.00608     -6.04550        -0.044804     -0.058774     -0.003376
     -1.90524      3.00608    -12.02779        -0.045012     -0.057712     -0.004124
 -----------------------------------------------------------------------------------
    total drift:                               -0.000052     -0.000011     -0.000004
```

## Frequencies at the wave vectors that the supercell holds, in THz

(0.000, 0.500, 0.500): 0.98 0.98 1.35 1.35 1.60 1.60 2.18 2.18 2.42 2.42 2.86 2.86 3.66 3.66 3.75 3.75 4.38 4.38 5.33 5.33 6.30 6.30 7.14 7.14 10.47 10.47 11.19 11.19 12.38 12.38 13.11 13.11 13.83 13.83 14.78 14.78

(0.500, 0.000, 0.500): 1.28 1.28 1.62 1.62 1.67 1.67 2.29 2.29 2.79 2.79 3.14 3.14 3.17 3.17 4.17 4.17 4.25 4.25 4.76 4.76 6.30 6.30 7.11 7.11 10.55 10.55 11.26 11.26 12.42 12.42 13.06 13.06 14.39 14.39 14.58 14.58

(0.500, 0.500, 0.000): 1.38 1.38 1.58 1.58 2.12 2.12 2.22 2.22 2.31 2.31 3.00 3.00 3.39 3.39 4.03 4.03 4.31 4.31 4.76 4.76 6.34 6.34 7.13 7.13 10.55 10.55 11.24 11.24 12.36 12.36 13.50 13.50 13.96 13.96 14.95 14.95

Further known sources of error: the mesh of k-points or wave vectors.
